# More states and competing phases in DFT: RbVPo3

DFT here is VASP in r²SCAN+rVV10.

S3, as DFT relaxed it:
P-1; a 6.436, b 7.734, c 8.123, α 70.5, β 81.3, γ 76.3
Rb 2i 0.776 0.367 0.836
V 2i 0.696 0.997 0.557
Po 2i 0.299 0.117 0.082
Po 2i 0.345 0.246 0.593
Po 2i 0.892 0.260 0.339
Rb has 10 Po at 3.71–4.31 Å; V has 5 Po at 2.64–2.96 Å; V–V contacts of 2.80 Å; Po–Po contacts of 3.18 Å.

The relaxation of S3 on the coarser k-mesh, printed by the script:
step   energy/eV  volume/Å³  force/(eV/Å)  pressure/GPa  cycles
   1  -419.78002    386.661        0.4712        -0.144      18
   2  -419.78494    378.969        0.4783         0.263      19
   3  -419.74997    372.192        0.9576         0.197      18
   4  -419.83213    377.054        0.6142        -0.218      17
   5  -419.84509    376.667        0.6063        -0.492      17
   6  -419.77767    378.645        0.7327        -0.099      28
   7  -419.87313     369.65         0.615         0.175      21
   8  -419.83363    367.107        0.5374         0.228      18
   9  -419.79169    377.102        0.9569         0.003      23
  10  -419.84345    374.716        0.5708         -0.01      16
  11   -419.8815    367.057        0.6206         0.106      26
  12  -419.89774    375.457        0.4041         -0.15      18
  13  -419.89353    372.525        0.3169        -0.013      20
  14  -419.89823    368.292        0.3847         0.158      17
  15  -419.92936    371.039        0.1576          0.02      17
  16  -419.93182    371.549        0.1421        -0.019      17
  17  -419.93415    371.701           0.1        -0.007      23
  18  -419.93396    370.617        0.0714         0.076      27
  19  -419.93415    371.926        0.1057         0.005      30
  20  -419.93464    370.998        0.0877         0.008      27
  21  -419.93608    371.289        0.0326         0.037      28
  22  -419.93604     371.74        0.0465        -0.004      23
  23  -419.93628    371.269        0.0282         0.007      23
  24  -419.93637    371.203        0.0328         0.077      20
  25  -419.93639    372.046        0.0189         0.014      20
  26  -419.93982    372.046        0.0807        -0.026      35
  27  -419.93015    364.643        0.1809         0.271      17
  28  -419.79673     359.51        0.6881         0.524      17
  29  -419.87542    371.057        0.3321        -0.047      16
  30  -419.92283    368.745        0.1588        -0.086      15
  31  -419.93733    367.397         0.181         0.185      13
  32  -419.94009    369.299        0.1849         0.025      15
  33  -419.93793    369.508        0.2475        -0.115      19
  34  -419.92823     366.72         0.226         0.317      18
  35  -419.94261    368.584        0.0829        -0.016      18
  36  -419.94587    369.536        0.0399         0.011      19
  37  -419.94558    369.382        0.0597         0.024      21
  38  -419.94542    369.207        0.0669         0.036      19
  39  -419.94595    369.352          0.03         0.022      21
  40  -419.94603    369.104        0.0131         0.035      18

VASP's OSZICAR for S3, on the final 4×3×3 k-mesh:
       N       E                     dE             d eps       ncg     rms          rms(c)
DAV:   1     0.377324089372E+04    0.37732E+04   -0.76392E+04  5080   0.441E+03
DAV:   2     0.861698373814E+03   -0.29115E+04   -0.28156E+04  4672   0.175E+03
DAV:   3    -0.186109511322E+03   -0.10478E+04   -0.10204E+04  5852   0.711E+02
DAV:   4    -0.432556286990E+03   -0.24645E+03   -0.23865E+03  6800   0.410E+02
DAV:   5    -0.469777773165E+03   -0.37221E+02   -0.36440E+02  6840   0.185E+02
DAV:   6    -0.474180933528E+03   -0.44032E+01   -0.43416E+01  6896   0.704E+01    0.189E+02
DAV:   7    -0.424111681513E+03    0.50069E+02   -0.21457E+01  5704   0.602E+01    0.988E+01
DAV:   8    -0.419802778855E+03    0.43089E+01   -0.15259E+01  6784   0.290E+01    0.135E+01
DAV:   9    -0.420107021158E+03   -0.30424E+00   -0.27197E+00  6576   0.103E+01    0.102E+01
DAV:  10    -0.419886281833E+03    0.22074E+00   -0.94273E-01  6240   0.710E+00    0.109E+01
DAV:  11    -0.419897963997E+03   -0.11682E-01   -0.99842E-01  6096   0.797E+00    0.105E+01
DAV:  12    -0.420064466511E+03   -0.16650E+00   -0.15086E+00  6384   0.124E+01    0.989E+00
DAV:  13    -0.420019600026E+03    0.44866E-01   -0.35576E-01  6216   0.662E+00    0.656E+00
DAV:  14    -0.419944995775E+03    0.74604E-01   -0.46246E-01  5848   0.632E+00    0.274E+00
DAV:  15    -0.419950166303E+03   -0.51705E-02   -0.66608E-02  6272   0.225E+00    0.209E+00
DAV:  16    -0.419947626471E+03    0.25398E-02   -0.90855E-03  6776   0.181E+00    0.619E-01
DAV:  17    -0.419946762362E+03    0.86411E-03   -0.21944E-02  6728   0.252E+00    0.113E+00
DAV:  18    -0.419946402080E+03    0.36028E-03   -0.66089E-03  6280   0.892E-01    0.714E-01
DAV:  19    -0.419946050256E+03    0.35182E-03   -0.17830E-03  6624   0.708E-01    0.638E-01
DAV:  20    -0.419946113846E+03   -0.63590E-04   -0.97635E-04  6792   0.452E-01    0.539E-01
DAV:  21    -0.419946127959E+03   -0.14113E-04   -0.31576E-04  6240   0.199E-01    0.349E-01
DAV:  22    -0.419946070524E+03    0.57435E-04   -0.15982E-04  6736   0.175E-01    0.881E-02
DAV:  23    -0.419946042519E+03    0.28005E-04   -0.27614E-04  6576   0.226E-01    0.434E-01
DAV:  24    -0.419946048483E+03   -0.59639E-05   -0.62294E-05  5304   0.860E-02    0.352E-01
DAV:  25    -0.419946037696E+03    0.10787E-04   -0.14017E-05  3440   0.560E-02    0.172E-01
DAV:  26    -0.419946038407E+03   -0.71104E-06   -0.65388E-05  4704   0.888E-02    0.243E-01
DAV:  27    -0.419946037804E+03    0.60314E-06   -0.69815E-06  2664   0.368E-02
   1 F= -.41994604E+03 E0= -.41994603E+03  d E =-.712202E-05

S10, as DFT relaxed it:
P-1; a 6.524, b 7.510, c 7.540, α 87.8, β 78.8, γ 86.7
Rb 2i 0.203 0.888 0.753
V 2i 0.060 0.580 0.291
Po 2i 0.669 0.165 0.774
Po 2i 0.751 0.696 0.558
Po 2i 0.226 0.403 0.935
Rb has 10 Po at 3.81–4.18 Å; V has 5 Po at 2.65–3.02 Å; Po–Po contacts of 3.20 Å.

The relaxation of S10 on the coarser k-mesh, printed by the script:
step   energy/eV  volume/Å³  force/(eV/Å)  pressure/GPa  cycles
   1  -420.24517    363.114        0.6792         1.116      31
   2  -420.25549    355.894        0.6053         1.405      24
   3  -420.26787     358.77        1.0482          0.48      16
   4    -420.243    367.449        0.5305        -0.677      26
   5  -420.28291     362.42        0.5079          -0.1      29
   6  -420.31235    361.814        0.4124        -0.069      23
   7  -420.30848    362.455        0.6347         0.024      22
   8  -420.30417    365.095        0.5641         -0.25      24
   9  -420.32072    361.743        0.3656         0.313      26
  10   -420.2842    361.939        0.5334        -0.001       5
  11   -420.3208    361.743        0.3646         0.318      31
  12  -420.31202    354.549        0.3314         0.717      38
  13  -420.29895     361.49        0.4507        -0.021      23
  14  -420.21556    363.305        0.7603        -0.301      23
  15  -420.21804    366.534        1.0025         0.203      21
  16  -420.32145    361.184        0.4593         0.049      25
  17  -420.29999    366.853        0.4451        -0.512      31
  18  -420.29559    362.209        0.4726         0.123       5
  19  -420.31816    361.864         0.451         0.076      24
  20   -420.2985    367.407        0.5288         0.014      22
  21  -420.31089    361.781        0.3324        -0.149      24
  22  -420.34462    362.189        0.2836         0.038      19
  23  -420.35938    363.548        0.2116        -0.054      31
  24  -420.35857      361.4        0.2282         0.052      30
  25  -420.36268    361.575        0.2109        -0.058      26
  26  -420.36576    361.123          0.17         0.174      20
  27  -420.36756    362.255        0.2012        -0.091      23
  28  -420.37044    361.815        0.1244         0.002      25
  29   -420.3718    361.423        0.0677         0.058      26
  30  -420.37326    361.715        0.0786         0.009      28
  31   -420.3741    361.683        0.0555        -0.036      36
  32  -420.37437    361.099        0.0202          0.06      28
  33  -420.37452    361.688        0.0121         0.042      26

VASP's OSZICAR for S10, on the final 5×5×5 k-mesh:
       N       E                     dE             d eps       ncg     rms          rms(c)
DAV:   1     0.350026657751E+04    0.35003E+04   -0.79085E+04 34360   0.433E+03
DAV:   2     0.711086790252E+03   -0.27892E+04   -0.26944E+04 33120   0.162E+03
DAV:   3    -0.246453856270E+03   -0.95754E+03   -0.93005E+03 40330   0.648E+02
DAV:   4    -0.443911073545E+03   -0.19746E+03   -0.19216E+03 45420   0.349E+02
DAV:   5    -0.470528086032E+03   -0.26617E+02   -0.26181E+02 44700   0.153E+02
DAV:   6    -0.474306272923E+03   -0.37782E+01   -0.37547E+01 46580   0.480E+01    0.854E+01
DAV:   7    -0.419769811396E+03    0.54536E+02   -0.64075E+01 38220   0.797E+01    0.276E+01
DAV:   8    -0.421057256731E+03   -0.12874E+01   -0.17825E+01 43410   0.395E+01    0.112E+01
DAV:   9    -0.419972361950E+03    0.10849E+01   -0.34968E+00 45830   0.166E+01    0.804E+00
DAV:  10    -0.420222703961E+03   -0.25034E+00   -0.55224E-01 42570   0.499E+00    0.737E+00
DAV:  11    -0.420337428400E+03   -0.11472E+00   -0.82755E-01 41100   0.654E+00    0.292E+00
DAV:  12    -0.420357921819E+03   -0.20493E-01   -0.29752E-01 45105   0.394E+00    0.209E+00
DAV:  13    -0.420367176319E+03   -0.92545E-02   -0.75971E-02 43730   0.184E+00    0.102E+00
DAV:  14    -0.420372759563E+03   -0.55832E-02   -0.17872E-02 44385   0.112E+00    0.131E+00
DAV:  15    -0.420376843044E+03   -0.40835E-02   -0.15879E-02 41810   0.114E+00    0.822E-01
DAV:  16    -0.420377377762E+03   -0.53472E-03   -0.38877E-03 46850   0.584E-01    0.393E-01
DAV:  17    -0.420378167534E+03   -0.78977E-03   -0.14792E-03 44625   0.325E-01    0.150E-01
DAV:  18    -0.420378414216E+03   -0.24668E-03   -0.87903E-04 45570   0.223E-01    0.950E-02
DAV:  19    -0.420378502537E+03   -0.88321E-04   -0.32128E-04 42160   0.138E-01    0.573E-02
DAV:  20    -0.420378567305E+03   -0.64768E-04   -0.21285E-04 39620   0.101E-01    0.423E-02
DAV:  21    -0.420378594510E+03   -0.27205E-04   -0.19911E-04 35175   0.822E-02    0.313E-02
DAV:  22    -0.420378605095E+03   -0.10584E-04   -0.24359E-05 24040   0.392E-02    0.250E-02
DAV:  23    -0.420378609760E+03   -0.46653E-05   -0.18333E-05 24755   0.352E-02    0.106E-02
DAV:  24    -0.420378612031E+03   -0.22708E-05   -0.43662E-06 17510   0.250E-02
   1 F= -.42037861E+03 E0= -.42036892E+03  d E =-.193828E-01  mag=     2.0665
